# Tests for magnetic moments: Al2ZnW3O13

The nominal charges in Al2ZnW3O13 are Al +3, Zn +2, W +6 and O -2.

Our DFT code, spin-polarised r²SCAN, polymorph F1 (state F1-1), seeded moments: parallel (some lines and columns)
Crystal: 19 atoms, lattice volume = 218.038 Å³
Starting moments: Σ|m| = 19 μB on 19 of 19 sites
SCF iter   1: F=-42980.730722 eV  dr2=4.03e1  M=0.000 μB ∫|m|=2.387 μB
SCF iter   2: F=-42999.901468 eV  dr2=7.79e0  M=0.000 μB ∫|m|=1.814 μB
SCF iter  11: F=-43002.933272 eV  dr2=2.52e-5  M=0.000 μB ∫|m|=0.044 μB
SCF iter  20: F=-43002.933389 eV  dr2=1.68e-11  M=0.000 μB ∫|m|=0.000 μB
SCF converged after 20 iterations
Magnetization: 0.0000 μB (69.0000 up, 69.0000 down)
Absolute magnetization: 0.0000 μB (∫|ρ↑−ρ↓|, with the PAW one-centre terms)
E sigma→0 (E₀):  -43002.933389 eV

Our DFT code, spin-polarised r²SCAN, polymorph F1 (state F1-1), seeded moments: opposed 1 (some lines and columns)
Crystal: 19 atoms, lattice volume = 218.038 Å³
Starting moments: Σ|m| = 19 μB on 19 of 19 sites
SCF iter   1: F=-42980.995501 eV  dr2=3.92e1  M=0.000 μB ∫|m|=3.675 μB
SCF iter   2: F=-42999.506616 eV  dr2=7.76e0  M=0.000 μB ∫|m|=3.237 μB
SCF iter  11: F=-43002.933085 eV  dr2=3.19e-5  M=0.000 μB ∫|m|=0.065 μB
SCF iter  20: F=-43002.933389 eV  dr2=4.05e-11  M=0.000 μB ∫|m|=0.000 μB
SCF converged after 20 iterations
Magnetization: 0.0000 μB (69.0000 up, 69.0000 down)
Absolute magnetization: 0.0000 μB (∫|ρ↑−ρ↓|, with the PAW one-centre terms)
E sigma→0 (E₀):  -43002.933389 eV

Our DFT code, spin-polarised r²SCAN, polymorph F1 (state F1-1), seeded moments: opposed 2 (some lines and columns)
Crystal: 19 atoms, lattice volume = 218.038 Å³
Starting moments: Σ|m| = 19 μB on 19 of 19 sites
SCF iter   1: F=-42981.159172 eV  dr2=3.91e1  M=0.000 μB ∫|m|=3.366 μB
SCF iter   2: F=-42999.533677 eV  dr2=7.76e0  M=0.000 μB ∫|m|=3.013 μB
SCF iter  11: F=-43002.933077 eV  dr2=2.83e-5  M=0.000 μB ∫|m|=0.066 μB
SCF iter  20: F=-43002.933389 eV  dr2=3.12e-11  M=0.000 μB ∫|m|=0.000 μB
SCF converged after 20 iterations
Magnetization: 0.0000 μB (69.0000 up, 69.0000 down)
Absolute magnetization: 0.0000 μB (∫|ρ↑−ρ↓|, with the PAW one-centre terms)
E sigma→0 (E₀):  -43002.933389 eV

Our DFT code, spin-polarised r²SCAN, polymorph S13, seeded moments: parallel (some lines and columns)
Crystal: 19 atoms, lattice volume = 224.188 Å³
Starting moments: Σ|m| = 19 μB on 19 of 19 sites
SCF iter   1: F=-42981.243856 eV  dr2=3.99e1  M=0.000 μB ∫|m|=2.391 μB
SCF iter   2: F=-43000.079069 eV  dr2=7.72e0  M=0.000 μB ∫|m|=1.825 μB
SCF iter  11: F=-43002.996345 eV  dr2=2.34e-5  M=0.000 μB ∫|m|=0.036 μB
SCF iter  20: F=-43002.996430 eV  dr2=1.18e-11  M=0.000 μB ∫|m|=0.000 μB
SCF converged after 20 iterations
Magnetization: 0.0000 μB (69.0000 up, 69.0000 down)
Absolute magnetization: 0.0000 μB (∫|ρ↑−ρ↓|, with the PAW one-centre terms)
E sigma→0 (E₀):  -43002.996430 eV

Our DFT code, spin-polarised r²SCAN, polymorph S13, seeded moments: opposed 1 (some lines and columns)
Crystal: 19 atoms, lattice volume = 224.188 Å³
Starting moments: Σ|m| = 19 μB on 19 of 19 sites
SCF iter   1: F=-42981.462587 eV  dr2=3.88e1  M=0.000 μB ∫|m|=3.552 μB
SCF iter   2: F=-42999.680705 eV  dr2=7.71e0  M=0.000 μB ∫|m|=3.112 μB
SCF iter  11: F=-43002.996284 eV  dr2=3.00e-5  M=0.000 μB ∫|m|=0.041 μB
SCF iter  20: F=-43002.996430 eV  dr2=1.99e-11  M=0.000 μB ∫|m|=0.000 μB
SCF converged after 20 iterations
Magnetization: 0.0000 μB (69.0000 up, 69.0000 down)
Absolute magnetization: 0.0000 μB (∫|ρ↑−ρ↓|, with the PAW one-centre terms)
E sigma→0 (E₀):  -43002.996430 eV

Our DFT code, spin-polarised r²SCAN, polymorph S13, seeded moments: opposed 2 (some lines and columns)
Crystal: 19 atoms, lattice volume = 224.188 Å³
Starting moments: Σ|m| = 19 μB on 19 of 19 sites
SCF iter   1: F=-42981.438430 eV  dr2=3.89e1  M=0.000 μB ∫|m|=3.077 μB
SCF iter   2: F=-42999.726993 eV  dr2=7.73e0  M=0.000 μB ∫|m|=2.655 μB
SCF iter  11: F=-43002.996248 eV  dr2=3.63e-5  M=0.000 μB ∫|m|=0.047 μB
SCF iter  20: F=-43002.996430 eV  dr2=2.23e-11  M=0.000 μB ∫|m|=0.000 μB
SCF converged after 20 iterations
Magnetization: 0.0000 μB (69.0000 up, 69.0000 down)
Absolute magnetization: 0.0000 μB (∫|ρ↑−ρ↓|, with the PAW one-centre terms)
E sigma→0 (E₀):  -43002.996430 eV

Our DFT code, spin-polarised r²SCAN, polymorph S202, seeded moments: parallel (some lines and columns)
Crystal: 38 atoms, lattice volume = 602.325 Å³
Starting moments: Σ|m| = 38 μB on 38 of 38 sites
SCF iter   1: F=-85962.619340 eV  dr2=8.12e1  M=0.000 μB ∫|m|=5.019 μB
SCF iter   2: F=-85999.645926 eV  dr2=1.65e1  M=0.000 μB ∫|m|=3.859 μB
SCF iter  11: F=-86005.754270 eV  dr2=6.13e-5  M=0.000 μB ∫|m|=0.034 μB
SCF iter  20: F=-86005.754337 eV  dr2=1.30e-10  M=0.000 μB ∫|m|=0.000 μB
SCF converged after 20 iterations
Magnetization: 0.0000 μB (138.0000 up, 138.0000 down)
Absolute magnetization: 0.0000 μB (∫|ρ↑−ρ↓|, with the PAW one-centre terms)
E sigma→0 (E₀):  -86005.754337 eV

Our DFT code, spin-polarised r²SCAN, polymorph S202, seeded moments: opposed 1 (some lines and columns)
Crystal: 38 atoms, lattice volume = 602.325 Å³
Starting moments: Σ|m| = 38 μB on 38 of 38 sites
SCF iter   1: F=-85962.802792 eV  dr2=7.94e1  M=0.000 μB ∫|m|=7.119 μB
SCF iter   2: F=-85998.834746 eV  dr2=1.65e1  M=0.000 μB ∫|m|=6.204 μB
SCF iter  11: F=-86005.754128 eV  dr2=8.55e-5  M=0.000 μB ∫|m|=0.065 μB
SCF iter  21: F=-86005.754337 eV  dr2=9.06e-11  M=0.000 μB ∫|m|=0.000 μB
SCF converged after 21 iterations
Magnetization: 0.0000 μB (138.0000 up, 138.0000 down)
Absolute magnetization: 0.0000 μB (∫|ρ↑−ρ↓|, with the PAW one-centre terms)
E sigma→0 (E₀):  -86005.754337 eV

Our DFT code, spin-polarised r²SCAN, polymorph S202, seeded moments: opposed 2 (some lines and columns)
Crystal: 38 atoms, lattice volume = 602.325 Å³
Starting moments: Σ|m| = 38 μB on 38 of 38 sites
SCF iter   1: F=-85962.503839 eV  dr2=7.98e1  M=0.000 μB ∫|m|=6.686 μB
SCF iter   2: F=-85998.890733 eV  dr2=1.66e1  M=0.000 μB ∫|m|=5.685 μB
SCF iter  11: F=-86005.754119 eV  dr2=1.02e-4  M=0.000 μB ∫|m|=0.059 μB
SCF iter  21: F=-86005.754337 eV  dr2=1.00e-10  M=0.000 μB ∫|m|=0.000 μB
SCF converged after 21 iterations
Magnetization: 0.0000 μB (138.0000 up, 138.0000 down)
Absolute magnetization: 0.0000 μB (∫|ρ↑−ρ↓|, with the PAW one-centre terms)
E sigma→0 (E₀):  -86005.754337 eV

Our DFT code, spin-polarised r²SCAN, polymorph F3 (state F3-2), seeded moments: parallel (some lines and columns)
Crystal: 38 atoms, lattice volume = 441.361 Å³
Starting moments: Σ|m| = 38 μB on 38 of 38 sites
SCF iter   1: F=-85962.576985 eV  dr2=7.83e1  M=0.000 μB ∫|m|=4.678 μB
SCF iter   2: F=-85999.864893 eV  dr2=1.52e1  M=0.000 μB ∫|m|=3.569 μB
SCF iter  11: F=-86005.909639 eV  dr2=5.37e-5  M=0.000 μB ∫|m|=0.057 μB
SCF iter  20: F=-86005.909771 eV  dr2=9.38e-11  M=0.000 μB ∫|m|=0.000 μB
SCF converged after 20 iterations
Magnetization: 0.0000 μB (138.0000 up, 138.0000 down)
Absolute magnetization: 0.0000 μB (∫|ρ↑−ρ↓|, with the PAW one-centre terms)
E sigma→0 (E₀):  -86005.909771 eV

Our DFT code, spin-polarised r²SCAN, polymorph F3 (state F3-2), seeded moments: opposed 1 (some lines and columns)
Crystal: 38 atoms, lattice volume = 441.361 Å³
Starting moments: Σ|m| = 38 μB on 38 of 38 sites
SCF iter   1: F=-85962.968595 eV  dr2=7.63e1  M=0.000 μB ∫|m|=6.840 μB
SCF iter   2: F=-85999.097881 eV  dr2=1.51e1  M=0.000 μB ∫|m|=5.973 μB
SCF iter  11: F=-86005.908935 eV  dr2=7.95e-5  M=0.000 μB ∫|m|=0.154 μB
SCF iter  21: F=-86005.909771 eV  dr2=8.96e-11  M=0.000 μB ∫|m|=0.000 μB
SCF converged after 21 iterations
Magnetization: 0.0000 μB (138.0000 up, 138.0000 down)
Absolute magnetization: 0.0000 μB (∫|ρ↑−ρ↓|, with the PAW one-centre terms)
E sigma→0 (E₀):  -86005.909771 eV

Our DFT code, spin-polarised r²SCAN, polymorph F3 (state F3-2), seeded moments: opposed 2 (some lines and columns)
Crystal: 38 atoms, lattice volume = 441.361 Å³
Starting moments: Σ|m| = 38 μB on 38 of 38 sites
SCF iter   1: F=-85963.142539 eV  dr2=7.63e1  M=0.000 μB ∫|m|=6.082 μB
SCF iter   2: F=-85999.177933 eV  dr2=1.52e1  M=0.000 μB ∫|m|=5.307 μB
SCF iter  11: F=-86005.909011 eV  dr2=8.14e-5  M=0.000 μB ∫|m|=0.141 μB
SCF iter  21: F=-86005.909771 eV  dr2=9.78e-11  M=0.000 μB ∫|m|=0.000 μB
SCF converged after 21 iterations
Magnetization: 0.0000 μB (138.0000 up, 138.0000 down)
Absolute magnetization: 0.0000 μB (∫|ρ↑−ρ↓|, with the PAW one-centre terms)
E sigma→0 (E₀):  -86005.909771 eV

Our DFT code, spin-polarised r²SCAN, polymorph S12, seeded moments: parallel (some lines and columns)
Crystal: 38 atoms, lattice volume = 435.444 Å³
Starting moments: Σ|m| = 38 μB on 38 of 38 sites
SCF iter   1: F=-85959.514609 eV  dr2=8.21e1  M=0.000 μB ∫|m|=4.637 μB
SCF iter   2: F=-86000.123578 eV  dr2=1.47e1  M=0.000 μB ∫|m|=3.564 μB
SCF iter  11: F=-86005.824964 eV  dr2=6.17e-5  M=0.000 μB ∫|m|=0.085 μB
SCF iter  20: F=-86005.825198 eV  dr2=9.88e-11  M=0.000 μB ∫|m|=0.000 μB
SCF converged after 20 iterations
Magnetization: 0.0000 μB (138.0000 up, 138.0000 down)
Absolute magnetization: 0.0000 μB (∫|ρ↑−ρ↓|, with the PAW one-centre terms)
E sigma→0 (E₀):  -86005.825198 eV

Our DFT code, spin-polarised r²SCAN, polymorph S12, seeded moments: opposed 1 (some lines and columns)
Crystal: 38 atoms, lattice volume = 435.444 Å³
Starting moments: Σ|m| = 38 μB on 38 of 38 sites
SCF iter   1: F=-85960.020392 eV  dr2=7.99e1  M=0.000 μB ∫|m|=6.791 μB
SCF iter   2: F=-85999.347397 eV  dr2=1.46e1  M=0.000 μB ∫|m|=5.975 μB
SCF iter  11: F=-86005.824748 eV  dr2=6.55e-5  M=0.000 μB ∫|m|=0.107 μB
SCF iter  21: F=-86005.825198 eV  dr2=6.41e-11  M=0.000 μB ∫|m|=0.000 μB
SCF converged after 21 iterations
Magnetization: 0.0000 μB (138.0000 up, 138.0000 down)
Absolute magnetization: 0.0000 μB (∫|ρ↑−ρ↓|, with the PAW one-centre terms)
E sigma→0 (E₀):  -86005.825198 eV

Our DFT code, spin-polarised r²SCAN, polymorph S12, seeded moments: opposed 2 (some lines and columns)
Crystal: 38 atoms, lattice volume = 435.444 Å³
Starting moments: Σ|m| = 38 μB on 38 of 38 sites
SCF iter   1: F=-85960.232675 eV  dr2=7.99e1  M=0.000 μB ∫|m|=6.128 μB
SCF iter   2: F=-85999.441059 eV  dr2=1.46e1  M=0.000 μB ∫|m|=5.407 μB
SCF iter  11: F=-86005.824767 eV  dr2=6.67e-5  M=0.000 μB ∫|m|=0.100 μB
SCF iter  21: F=-86005.825198 eV  dr2=6.48e-11  M=0.000 μB ∫|m|=0.000 μB
SCF converged after 21 iterations
Magnetization: 0.0000 μB (138.0000 up, 138.0000 down)
Absolute magnetization: 0.0000 μB (∫|ρ↑−ρ↓|, with the PAW one-centre terms)
E sigma→0 (E₀):  -86005.825198 eV

Our DFT code, spin-polarised r²SCAN, polymorph S19, seeded moments: parallel (some lines and columns)
Crystal: 38 atoms, lattice volume = 435.874 Å³
Starting moments: Σ|m| = 38 μB on 38 of 38 sites
SCF iter   1: F=-85960.055373 eV  dr2=8.20e1  M=0.000 μB ∫|m|=4.770 μB
SCF iter   2: F=-85998.643344 eV  dr2=1.67e1  M=0.000 μB ∫|m|=3.641 μB
SCF iter  11: F=-86005.669557 eV  dr2=4.52e-5  M=0.000 μB ∫|m|=0.074 μB
SCF iter  20: F=-86005.669737 eV  dr2=6.01e-11  M=0.000 μB ∫|m|=0.000 μB
SCF converged after 20 iterations
Magnetization: 0.0000 μB (138.0000 up, 138.0000 down)
Absolute magnetization: 0.0000 μB (∫|ρ↑−ρ↓|, with the PAW one-centre terms)
E sigma→0 (E₀):  -86005.669737 eV

Our DFT code, spin-polarised r²SCAN, polymorph S19, seeded moments: opposed 1 (some lines and columns)
Crystal: 38 atoms, lattice volume = 435.874 Å³
Starting moments: Σ|m| = 38 μB on 38 of 38 sites
SCF iter   1: F=-85960.382276 eV  dr2=8.00e1  M=0.000 μB ∫|m|=7.086 μB
SCF iter   2: F=-85997.862694 eV  dr2=1.67e1  M=0.000 μB ∫|m|=6.199 μB
SCF iter  11: F=-86005.669235 eV  dr2=6.55e-5  M=0.000 μB ∫|m|=0.112 μB
SCF iter  21: F=-86005.669737 eV  dr2=6.21e-11  M=0.000 μB ∫|m|=0.000 μB
SCF converged after 21 iterations
Magnetization: 0.0000 μB (138.0000 up, 138.0000 down)
Absolute magnetization: 0.0000 μB (∫|ρ↑−ρ↓|, with the PAW one-centre terms)
E sigma→0 (E₀):  -86005.669737 eV

Our DFT code, spin-polarised r²SCAN, polymorph S19, seeded moments: opposed 2 (some lines and columns)
Crystal: 38 atoms, lattice volume = 435.874 Å³
Starting moments: Σ|m| = 38 μB on 38 of 38 sites
SCF iter   1: F=-85960.383275 eV  dr2=8.03e1  M=0.000 μB ∫|m|=6.113 μB
SCF iter   2: F=-85998.051655 eV  dr2=1.66e1  M=0.000 μB ∫|m|=5.255 μB
SCF iter  11: F=-86005.669401 eV  dr2=6.35e-5  M=0.000 μB ∫|m|=0.091 μB
SCF iter  21: F=-86005.669737 eV  dr2=4.81e-11  M=0.000 μB ∫|m|=0.000 μB
SCF converged after 21 iterations
Magnetization: 0.0000 μB (138.0000 up, 138.0000 down)
Absolute magnetization: 0.0000 μB (∫|ρ↑−ρ↓|, with the PAW one-centre terms)
E sigma→0 (E₀):  -86005.669737 eV

Our DFT code, spin-polarised r²SCAN, polymorph S244, seeded moments: parallel (some lines and columns)
Crystal: 38 atoms, lattice volume = 591.481 Å³
Starting moments: Σ|m| = 38 μB on 38 of 38 sites
SCF iter   1: F=-85962.599363 eV  dr2=8.09e1  M=0.000 μB ∫|m|=5.014 μB
SCF iter   2: F=-85999.460082 eV  dr2=1.66e1  M=0.000 μB ∫|m|=3.854 μB
SCF iter  11: F=-86005.621381 eV  dr2=5.66e-5  M=0.000 μB ∫|m|=0.037 μB
SCF iter  20: F=-86005.621455 eV  dr2=1.30e-10  M=0.000 μB ∫|m|=0.000 μB
SCF converged after 20 iterations
Magnetization: 0.0000 μB (138.0000 up, 138.0000 down)
Absolute magnetization: 0.0000 μB (∫|ρ↑−ρ↓|, with the PAW one-centre terms)
E sigma→0 (E₀):  -86005.621455 eV

Our DFT code, spin-polarised r²SCAN, polymorph S244, seeded moments: opposed 1 (some lines and columns)
Crystal: 38 atoms, lattice volume = 591.481 Å³
Starting moments: Σ|m| = 38 μB on 38 of 38 sites
SCF iter   1: F=-85962.848659 eV  dr2=7.91e1  M=0.000 μB ∫|m|=6.968 μB
SCF iter   2: F=-85998.696039 eV  dr2=1.66e1  M=0.000 μB ∫|m|=6.066 μB
SCF iter  11: F=-86005.621255 eV  dr2=7.55e-5  M=0.000 μB ∫|m|=0.065 μB
SCF iter  21: F=-86005.621455 eV  dr2=8.16e-11  M=0.000 μB ∫|m|=0.000 μB
SCF converged after 21 iterations
Magnetization: 0.0000 μB (138.0000 up, 138.0000 down)
Absolute magnetization: 0.0000 μB (∫|ρ↑−ρ↓|, with the PAW one-centre terms)
E sigma→0 (E₀):  -86005.621455 eV

Our DFT code, spin-polarised r²SCAN, polymorph S244, seeded moments: opposed 2 (some lines and columns)
Crystal: 38 atoms, lattice volume = 591.481 Å³
Starting moments: Σ|m| = 38 μB on 38 of 38 sites
SCF iter   1: F=-85962.541441 eV  dr2=7.96e1  M=0.000 μB ∫|m|=6.761 μB
SCF iter   2: F=-85998.731886 eV  dr2=1.66e1  M=0.000 μB ∫|m|=5.759 μB
SCF iter  11: F=-86005.621228 eV  dr2=8.75e-5  M=0.000 μB ∫|m|=0.067 μB
SCF iter  21: F=-86005.621455 eV  dr2=9.04e-11  M=0.000 μB ∫|m|=0.000 μB
SCF converged after 21 iterations
Magnetization: 0.0000 μB (138.0000 up, 138.0000 down)
Absolute magnetization: 0.0000 μB (∫|ρ↑−ρ↓|, with the PAW one-centre terms)
E sigma→0 (E₀):  -86005.621455 eV

Our DFT code, spin-polarised r²SCAN, polymorph S4, seeded moments: parallel (some lines and columns)
Crystal: 38 atoms, lattice volume = 442.635 Å³
Starting moments: Σ|m| = 38 μB on 38 of 38 sites
SCF iter   1: F=-85959.586628 eV  dr2=8.20e1  M=0.000 μB ∫|m|=4.643 μB
SCF iter   2: F=-86000.367131 eV  dr2=1.45e1  M=0.000 μB ∫|m|=3.559 μB
SCF iter  11: F=-86005.875284 eV  dr2=6.28e-5  M=0.000 μB ∫|m|=0.078 μB
SCF iter  20: F=-86005.875494 eV  dr2=1.24e-10  M=0.000 μB ∫|m|=0.000 μB
SCF converged after 20 iterations
Magnetization: 0.0000 μB (138.0000 up, 138.0000 down)
Absolute magnetization: 0.0000 μB (∫|ρ↑−ρ↓|, with the PAW one-centre terms)
E sigma→0 (E₀):  -86005.875494 eV

Our DFT code, spin-polarised r²SCAN, polymorph S4, seeded moments: opposed 1 (some lines and columns)
Crystal: 38 atoms, lattice volume = 442.635 Å³
Starting moments: Σ|m| = 38 μB on 38 of 38 sites
SCF iter   1: F=-85960.115105 eV  dr2=7.98e1  M=0.000 μB ∫|m|=6.774 μB
SCF iter   2: F=-85999.594662 eV  dr2=1.45e1  M=0.000 μB ∫|m|=5.973 μB
SCF iter  11: F=-86005.875000 eV  dr2=6.84e-5  M=0.000 μB ∫|m|=0.109 μB
SCF iter  21: F=-86005.875494 eV  dr2=8.22e-11  M=0.000 μB ∫|m|=0.000 μB
SCF converged after 21 iterations
Magnetization: 0.0000 μB (138.0000 up, 138.0000 down)
Absolute magnetization: 0.0000 μB (∫|ρ↑−ρ↓|, with the PAW one-centre terms)
E sigma→0 (E₀):  -86005.875494 eV

Our DFT code, spin-polarised r²SCAN, polymorph S4, seeded moments: opposed 2 (some lines and columns)
Crystal: 38 atoms, lattice volume = 442.635 Å³
Starting moments: Σ|m| = 38 μB on 38 of 38 sites
SCF iter   1: F=-85960.448307 eV  dr2=7.95e1  M=0.000 μB ∫|m|=6.521 μB
SCF iter   2: F=-85999.648699 eV  dr2=1.44e1  M=0.000 μB ∫|m|=5.785 μB
SCF iter  11: F=-86005.875073 eV  dr2=6.89e-5  M=0.000 μB ∫|m|=0.099 μB
SCF iter  21: F=-86005.875494 eV  dr2=9.28e-11  M=0.000 μB ∫|m|=0.000 μB
SCF converged after 21 iterations
Magnetization: 0.0000 μB (138.0000 up, 138.0000 down)
Absolute magnetization: 0.0000 μB (∫|ρ↑−ρ↓|, with the PAW one-centre terms)
E sigma→0 (E₀):  -86005.875494 eV

Our DFT code, spin-polarised r²SCAN, polymorph S5, seeded moments: parallel (some lines and columns)
Crystal: 38 atoms, lattice volume = 446.292 Å³
Starting moments: Σ|m| = 38 μB on 38 of 38 sites
SCF iter   1: F=-85957.761113 eV  dr2=8.63e1  M=0.000 μB ∫|m|=4.633 μB
SCF iter   2: F=-85998.661977 eV  dr2=1.73e1  M=0.000 μB ∫|m|=3.531 μB
SCF iter  11: F=-86005.899097 eV  dr2=7.77e-5  M=0.000 μB ∫|m|=0.139 μB
SCF iter  20: F=-86005.899610 eV  dr2=3.68e-11  M=0.000 μB ∫|m|=0.000 μB
SCF converged after 20 iterations
Magnetization: 0.0000 μB (138.0000 up, 138.0000 down)
Absolute magnetization: 0.0000 μB (∫|ρ↑−ρ↓|, with the PAW one-centre terms)
E sigma→0 (E₀):  -86005.899610 eV

Our DFT code, spin-polarised r²SCAN, polymorph S5, seeded moments: opposed 1 (some lines and columns)
Crystal: 38 atoms, lattice volume = 446.292 Å³
Starting moments: Σ|m| = 38 μB on 38 of 38 sites
SCF iter   1: F=-85958.193136 eV  dr2=8.41e1  M=0.000 μB ∫|m|=6.938 μB
SCF iter   2: F=-85997.871041 eV  dr2=1.73e1  M=0.000 μB ∫|m|=6.076 μB
SCF iter  11: F=-86005.899012 eV  dr2=8.33e-5  M=0.000 μB ∫|m|=0.122 μB
SCF iter  20: F=-86005.899610 eV  dr2=7.22e-11  M=0.000 μB ∫|m|=0.000 μB
SCF converged after 20 iterations
Magnetization: 0.0000 μB (138.0000 up, 138.0000 down)
Absolute magnetization: 0.0000 μB (∫|ρ↑−ρ↓|, with the PAW one-centre terms)
E sigma→0 (E₀):  -86005.899610 eV

Our DFT code, spin-polarised r²SCAN, polymorph S5, seeded moments: opposed 2 (some lines and columns)
Crystal: 38 atoms, lattice volume = 446.292 Å³
Starting moments: Σ|m| = 38 μB on 38 of 38 sites
SCF iter   1: F=-85958.175605 eV  dr2=8.44e1  M=0.000 μB ∫|m|=6.216 μB
SCF iter   2: F=-85998.010913 eV  dr2=1.73e1  M=0.000 μB ∫|m|=5.419 μB
SCF iter  11: F=-86005.899077 eV  dr2=8.44e-5  M=0.000 μB ∫|m|=0.117 μB
SCF iter  20: F=-86005.899610 eV  dr2=5.85e-11  M=0.000 μB ∫|m|=0.000 μB
SCF converged after 20 iterations
Magnetization: 0.0000 μB (138.0000 up, 138.0000 down)
Absolute magnetization: 0.0000 μB (∫|ρ↑−ρ↓|, with the PAW one-centre terms)
E sigma→0 (E₀):  -86005.899610 eV
